# Phonons of Sb2S3 in DFT: SbWS4F

Calculated with VASP (r²SCAN+rVV10) and phonopy.

## The displacements

| Run | Atom | Displacement (Å) | Energy above the undisplaced cell (meV) | Restoring force over displacement (eV/Å²) | Electronic steps |
| --- | --- | --- | --- | --- | --- |
| 1 | S 1 | 0.0000 −0.0113 −0.0165 | −0.27 | 5.707 | 12 |
| 2 | S 1 | −0.0166 −0.0111 0.0000 | 1.13 | 5.339 | 13 |
| 3 | S 9 | 0.0000 −0.0113 −0.0165 | 0.20 | 6.155 | 11 |
| 4 | S 9 | −0.0166 −0.0111 0.0000 | 1.13 | 6.729 | 12 |
| 5 | S 17 | 0.0000 −0.0113 −0.0165 | 0.15 | 4.956 | 12 |
| 6 | S 17 | −0.0166 −0.0111 0.0000 | 1.70 | 7.072 | 12 |
| 7 | Sb 49 | 0.0000 −0.0113 −0.0165 | 2.53 | 6.136 | 12 |
| 8 | Sb 49 | −0.0166 −0.0111 0.0000 | 3.67 | 8.055 | 12 |
| 9 | Sb 57 | 0.0000 −0.0113 −0.0165 | 2.43 | 5.579 | 12 |
| 10 | Sb 57 | −0.0166 −0.0111 0.0000 | 1.67 | 7.908 | 12 |
| 11 | S 1 | 0.0000 0.0113 0.0165 | 2.50 | 5.463 | 12 |
| 12 | S 1 | 0.0166 0.0111 0.0000 | 0.96 | 5.142 | 12 |
| 13 | S 9 | 0.0000 0.0113 0.0165 | 2.21 | 5.962 | 11 |
| 14 | S 9 | 0.0166 0.0111 0.0000 | 1.51 | 6.571 | 12 |
| 15 | S 17 | 0.0000 0.0113 0.0165 | 1.80 | 4.885 | 11 |
| 16 | S 17 | 0.0166 0.0111 0.0000 | 1.16 | 7.261 | 11 |
| 17 | Sb 49 | 0.0000 0.0113 0.0165 | −0.10 | 6.109 | 11 |
| 18 | Sb 49 | 0.0166 0.0111 0.0000 | −0.52 | 7.798 | 12 |
| 19 | Sb 57 | 0.0000 0.0113 0.0165 | −0.25 | 5.515 | 15 |
| 20 | Sb 57 | 0.0166 0.0111 0.0000 | 1.53 | 8.278 | 12 |

## The run that the report quotes

```
DAV:   6    -0.121063724087E+04   -0.16711E-03   -0.23823E-03  1552   0.350E-01    0.155E-01
DAV:   7    -0.121063698723E+04    0.25364E-03   -0.53354E-04  1712   0.228E-01    0.472E-02
DAV:   8    -0.121063710007E+04   -0.11284E-03   -0.16978E-04  1600   0.132E-01    0.216E-02
DAV:   9    -0.121063709012E+04    0.99481E-05   -0.67488E-05  1368   0.563E-02    0.119E-02
DAV:  10    -0.121063710592E+04   -0.15793E-04   -0.31686E-06   672   0.330E-02    0.782E-03
DAV:  11    -0.121063710901E+04   -0.30918E-05   -0.42147E-06   688   0.317E-02    0.296E-03
DAV:  12    -0.121063711016E+04   -0.11484E-05   -0.20810E-06   672   0.244E-02
   1 F= -.12106371E+04 E0= -.12106371E+04  d E =-.194201E-20
```

```
  FREE ENERGIE OF THE ION-ELECTRON SYSTEM (eV)
  ---------------------------------------------------
  free  energy   TOTEN  =     -1210.63711016 eV

  energy  without entropy=    -1210.63711016  energy(sigma->0) =    -1210.63711016
 POSITION                                       TOTAL-FORCE (eV/Angst)
 -----------------------------------------------------------------------------------
    -10.05265    -12.49460     -0.68275         0.005370      0.004001     -0.085151
    -10.05265     -8.65010     -0.68275         0.008747     -0.001632     -0.089449
    -10.05265    -20.18358     -0.68275         0.004786     -0.002792     -0.085297
    -10.05265    -16.33909     -0.68275         0.005435     -0.003277     -0.083612
     -7.16134    -14.41684     -6.28695        -0.003353      0.001584     -0.085018
     -7.16134    -10.57235     -6.28695        -0.007679     -0.002343     -0.081986
     -7.16134    -14.41684      4.92145        -0.004258     -0.001839     -0.085601
     -7.16134    -10.57235      4.92145        -0.003613     -0.000011     -0.086059
     -9.12310    -14.41684     -3.46518        -0.003628      0.011480     -0.068559
     -9.12310    -10.57235     -3.46518         0.011309      0.006591     -0.053479
     -9.12310    -14.41684      7.74322        -0.010898     -0.003338     -0.062269
     -9.12310    -18.26133     -3.46518        -0.012805     -0.003268     -0.059353
     -8.09088    -12.49460     -9.06937         0.012792      0.000213     -0.059981
     -8.09088    -16.33909      2.13902         0.012607     -0.000385     -0.060062
     -8.09088    -12.49460      2.13902         0.012381      0.000233     -0.061585
     -8.09088     -8.65010      2.13902         0.012305     -0.000071     -0.061217
     -0.56691    -12.49460     -4.22863         0.018743     -0.001574     -0.050565
     -0.56691     -8.65010     -4.22863         0.018307     -0.002873     -0.049751
     -0.56691     -4.80561     -4.22863         0.113521      0.010067     -0.093589
     -0.56691     -8.65010      6.97977         0.022121     -0.001148     -0.049414
     -5.17108     -6.72786      1.37557        -0.018180      0.000736     -0.048881
     -5.17108    -10.57235     -9.83282        -0.017807     -0.000050     -0.049676
     -5.17108    -14.41684      1.37557        -0.017940     -0.001483     -0.048143
     -5.17108    -10.57235      1.37557        -0.018123     -0.000120     -0.050101
     -1.42334     -6.72786      0.68275        -0.003004     -0.000912      0.085500
     -1.42334     -2.88337      0.68275        -0.005576     -0.006071      0.079247
     -1.42334    -14.41684      0.68275        -0.003135      0.001158      0.083963
     -1.42334    -10.57235      0.68275        -0.005024      0.003239      0.083796
     -4.31465    -12.49460     -4.92145         0.003740      0.001209      0.084853
     -4.31465     -8.65010     -4.92145         0.002212     -0.003102      0.085775
     -4.31465    -12.49460      6.28695         0.002474      0.000735      0.086077
     -4.31465     -8.65010      6.28695         0.004080      0.001055      0.085437
     -2.35289     -4.80561      3.46518         0.013062     -0.002833      0.061385
     -2.35289     -8.65010     -7.74322         0.011769     -0.007432      0.057616
     -2.35289    -12.49460      3.46518         0.012700      0.002493      0.059743
     -2.35289     -8.65010      3.46518         0.014344      0.003967      0.057399
     -3.38511    -14.41684     -2.13902        -0.012365      0.000196      0.060997
     -3.38511    -10.57235     -2.13902        -0.014231      0.000014      0.060451
     -3.38511     -6.72786     -2.13902        -0.013005     -0.000661      0.061403
     -3.38511    -10.57235      9.06937        -0.012396      0.000440      0.061988
    -10.90908    -14.41684     -6.97977        -0.014091      0.004664      0.053804
    -10.90908    -18.26133      4.22863        -0.004489      0.000912      0.056168
    -10.90908    -14.41684      4.22863        -0.013422     -0.004088      0.054022
    -10.90908    -10.57235      4.22863        -0.018161     -0.002544      0.050874
     -6.30491    -12.49460     -1.37557         0.016657     -0.000567      0.051038
     -6.30491     -8.65010     -1.37557         0.016970     -0.000120      0.050243
     -6.30491    -12.49460      9.83282         0.017218      0.000036      0.050556
     -6.30491    -16.33909     -1.37557         0.017802      0.000629      0.050938
    -11.14414    -14.41684     -1.94400         0.128549      0.007673      0.067609
    -11.14414    -10.57235     -1.94400         0.106005     -0.011230      0.087613
    -11.14414    -14.41684      9.26440         0.130587      0.002154      0.079348
    -11.14414    -18.26133     -1.94400         0.132537      0.002387      0.079950
     -6.06985    -12.49460     -7.54819        -0.128482     -0.004435      0.072607
     -6.06985    -16.33909      3.66020        -0.129251      0.007796      0.073588
     -6.06985    -12.49460      3.66020        -0.130039      0.001458      0.077646
     -6.06985     -8.65010      3.66020        -0.128939     -0.002995      0.077879
     -9.76368    -12.48346     -5.21517        -0.154447     -0.059011      0.123152
     -9.78030    -16.33909      5.99323        -0.015087      0.026915      0.072204
     -9.78030    -12.49460      5.99323        -0.003350      0.003009      0.083840
     -9.78030    -16.33909     -5.21517        -0.005046      0.019436      0.075771
     -7.43369     -6.72786      0.38903         0.001855      0.002625      0.084099
     -7.43369    -18.26133      0.38903         0.003825     -0.001132      0.085036
     -7.43369    -14.41684      0.38903         0.001069      0.000743      0.083055
     -7.43369    -10.57235      0.38903         0.003082     -0.001655      0.086673
     -0.33185     -4.80561      1.94400        -0.131163      0.000098     -0.081377
     -0.33185     -8.65010     -9.26440        -0.124133      0.007210     -0.066477
     -0.33185    -12.49460      1.94400        -0.126401     -0.005571     -0.072457
     -0.33185     -8.65010      1.94400        -0.135251      0.002943     -0.084343
     -5.40614    -14.41684     -3.66020         0.130090     -0.002623     -0.077735
     -5.40614    -10.57235     -3.66020         0.136237      0.002539     -0.076499
     -5.40614     -6.72786     -3.66020         0.129729      0.000718     -0.077991
     -5.40614    -10.57235      7.54819         0.128959     -0.000165     -0.077636
     -1.69569     -6.72786      5.21517         0.001911     -0.000847     -0.087656
     -1.69569    -10.57235     -5.99323         0.002865      0.003721     -0.087445
     -1.69569     -6.72786     -5.99323         0.024143      0.014861     -0.076018
     -1.69569    -10.57235      5.21517         0.005078     -0.017890     -0.068472
     -4.04230    -12.49460     -0.38903        -0.003048      0.000791     -0.085092
     -4.04230     -8.65010     -0.38903        -0.001229      0.000121     -0.084951
     -4.04230     -4.80561     -0.38903        -0.001784      0.001575     -0.085142
     -4.04230    -16.33909     -0.38903        -0.003146     -0.002338     -0.085256
 -----------------------------------------------------------------------------------
    total drift:                               -0.000340      0.002097      0.006003
```

## Frequencies at the wave vectors that the supercell holds, in THz

(0.500, 0.000, 0.000): 1.05 1.05 1.07 1.07 1.72 1.72 1.84 1.84 2.42 2.42 2.43 2.43 2.52 2.52 2.54 2.54 3.09 3.09 3.10 3.10 3.78 3.78 3.83 3.83 4.14 4.14 4.17 4.17 4.59 4.59 5.05 5.05 6.01 6.01 6.15 6.15 6.43 6.43 6.47 6.47 6.83 6.83 6.89 6.89 7.32 7.32 7.42 7.42 7.62 7.62 7.81 7.81 8.91 8.91 9.04 9.04 9.34 9.34 9.40 9.40

(−0.250, 0.500, 0.500): 1.23 1.23 1.31 1.31 1.53 1.53 1.72 1.72 1.80 1.80 2.15 2.15 2.30 2.30 2.59 2.59 2.86 2.86 2.96 2.96 3.34 3.34 3.37 3.37 3.75 3.75 3.96 3.96 4.69 4.69 5.11 5.11 5.77 5.77 5.94 5.94 6.41 6.41 6.81 6.81 6.89 6.89 7.04 7.04 7.53 7.53 7.57 7.57 7.95 7.95 8.00 8.00 9.02 9.02 9.13 9.13 9.39 9.39 9.68 9.68

Further known sources of error: the cutoff or the Fourier grid; the mesh of k-points or wave vectors.
